# Phonons of Na3CrCl6 in DFT: NaCr3Cl8O

Calculated with VASP (r²SCAN+rVV10) and phonopy.

## The displacements

| Run | Atom | Displacement (Å) | Energy above the undisplaced cell (meV) | Restoring force over displacement (eV/Å²) | Electronic steps |
| --- | --- | --- | --- | --- | --- |
| 1 | Na 1 | 0.0121 −0.0070 0.0143 | 0.67 | 2.730 | 22 |
| 2 | Na 7 | 0.0121 −0.0070 0.0143 | 0.54 | 2.829 | 24 |
| 3 | Cl 19 | 0.0173 −0.0100 0.0000 | 1.08 | 5.657 | 23 |
| 4 | Cl 19 | 0.0000 0.0200 0.0000 | 0.71 | 3.132 | 23 |
| 5 | Cl 19 | 0.0000 0.0000 0.0200 | 1.04 | 4.375 | 20 |
| 6 | Cr 55 | 0.0121 −0.0070 0.0143 | 2.82 | 13.792 | 23 |
| 7 | Na 1 | −0.0121 0.0070 −0.0143 | 0.68 | 2.724 | 22 |
| 8 | Na 7 | −0.0121 0.0070 −0.0143 | 0.55 | 1.910 | 22 |
| 9 | Cl 19 | −0.0173 0.0100 0.0000 | 1.27 | 5.415 | 23 |
| 10 | Cl 19 | −0.0000 −0.0200 0.0000 | 0.68 | 3.147 | 23 |
| 11 | Cl 19 | 0.0000 0.0000 −0.0200 | 0.86 | 4.514 | 22 |
| 12 | Cr 55 | −0.0121 0.0070 −0.0143 | 2.82 | 13.795 | 22 |

## The run that the report quotes

```
DAV:  17    -0.478948178569E+03   -0.92766E-04   -0.20558E-04  1976   0.843E-02    0.551E-02
DAV:  18    -0.478948187239E+03   -0.86696E-05   -0.36098E-05  1672   0.395E-02    0.454E-02
DAV:  19    -0.478948204555E+03   -0.17316E-04   -0.13481E-05  1296   0.228E-02    0.229E-02
DAV:  20    -0.478948216794E+03   -0.12238E-04   -0.99430E-06  1256   0.182E-02    0.905E-03
DAV:  21    -0.478948221205E+03   -0.44114E-05   -0.20476E-06   904   0.158E-02    0.381E-03
DAV:  22    -0.478948223623E+03   -0.24182E-05   -0.13816E-06   880   0.127E-02    0.224E-03
DAV:  23    -0.478948223061E+03    0.56171E-06   -0.13138E-06   832   0.115E-02
   1 F= -.47894822E+03 E0= -.47894822E+03  d E =-.144531E-64  mag=    18.0001
```

```
  FREE ENERGIE OF THE ION-ELECTRON SYSTEM (eV)
  ---------------------------------------------------
  free  energy   TOTEN  =      -478.94822306 eV

  energy  without entropy=     -478.94822306  energy(sigma->0) =     -478.94822306
 POSITION                                       TOTAL-FORCE (eV/Angst)
 -----------------------------------------------------------------------------------
      3.36004      5.81977      8.92930         0.000052      0.000961      0.000969
      0.00000      0.00000      8.92930        -0.000700     -0.000392      0.001417
      6.72009      0.00000      8.92930         0.000830     -0.000414      0.001180
      3.36004      5.81977      2.97643         0.003860      0.001328     -0.003313
      0.00000      0.00000      2.97643        -0.005845     -0.004217     -0.008524
      6.72009      0.00000      2.97643         0.008632     -0.001374     -0.005835
      3.36004      1.93992      5.46865         0.008317     -0.001155      0.011837
      0.00000      7.75969      5.46865        -0.003172      0.002934      0.009477
      6.72009     -3.87984      5.46865        -0.000022      0.000872      0.007952
      3.36004      1.93992      0.48422         0.001067      0.000006     -0.008294
      0.00000      7.75969      0.48422        -0.004471     -0.007286     -0.004407
      6.72009     -3.87984      0.48422         0.003674      0.001421     -0.005924
      0.00000      3.87984      6.43708        -0.005767      0.003280      0.003349
      6.72009      3.87984      6.43708         0.000609     -0.000111     -0.007932
      3.36004     -1.93992      6.43708         0.000824     -0.000689     -0.007453
      0.00000      3.87984     11.42151        -0.005704      0.003290      0.019164
      6.72009      3.87984     11.42151         0.000967     -0.000394      0.008572
      3.36004     -1.93992     11.42151         0.000376     -0.000491      0.008038
      1.44723      1.87298     10.31583         0.008127     -0.000959     -0.006312
      8.16732      1.87298     10.31583         0.007222     -0.000153     -0.007813
      4.80728      7.69275     10.31583         0.006510     -0.001119     -0.005651
      4.25848      3.62993     10.31583        -0.004944     -0.005638     -0.005937
      0.89844      9.44970     10.31583        -0.003793     -0.004979     -0.005734
      7.61853     -2.18983     10.31583        -0.005853     -0.007346     -0.007967
      2.34567      0.31685      7.54277         0.001572      0.006158      0.002937
      9.06576      0.31685      7.54277         0.003125      0.005256      0.003318
      5.70571      6.13661      7.54277         0.002053      0.005326      0.004349
      5.27286      1.87298      7.54277        -0.007329     -0.000739      0.004702
      1.91282      7.69275      7.54277        -0.005744     -0.000924      0.003188
      8.63290     -3.94678      7.54277        -0.003838     -0.001032      0.003437
      9.06575     -0.31685      1.58990         0.040735     -0.050212      0.052260
      5.70571      5.50292      1.58990         0.001802     -0.006466      0.005717
      2.34566     -0.31685      1.58990         0.001851     -0.005165      0.006614
      2.46161      3.62993      7.54277         0.002135     -0.004674      0.001578
      9.18170      3.62993      7.54277         0.004087     -0.004688      0.004251
      5.82165     -2.18983      7.54277         0.003436     -0.005082      0.004780
      9.18169     -3.62993      1.58990         0.028202      0.013772      0.037166
      5.82165      2.18983      1.58990         0.003112      0.006977      0.005936
      2.46161      8.00960      1.58990         0.004858      0.005938      0.006759
      1.91281      3.94678      1.58990         0.012129     -0.006678      0.019309
      8.63290      3.94678      1.58990        -0.008187      0.001634      0.006645
      5.27285     -1.87298      1.58990        -0.010203      0.000821      0.006888
      0.89843      2.18983      4.36296         0.033094     -0.047441      0.047705
      7.61852      2.18983      4.36296        -0.004542      0.006546     -0.003659
      4.25848      8.00960      4.36296        -0.004831      0.004698     -0.004715
      1.01437      5.50292      4.36296         0.024087      0.004030      0.026924
      7.73446      5.50292      4.36296        -0.001769     -0.005023     -0.003562
      4.37442     -0.31685      4.36296        -0.003511     -0.004765     -0.004052
      8.16731     -1.87298      4.36296         0.026689     -0.008970      0.008842
      4.80727      3.94678      4.36296         0.003089      0.000663     -0.003380
      1.44723      9.76655      4.36296         0.004798      0.001678     -0.003811
      4.37442      0.31685     10.31583        -0.003240      0.007039     -0.006075
      1.01438      6.13661     10.31583        -0.001201      0.007245     -0.008118
      7.73447      6.13661     10.31583        -0.002877      0.006317     -0.006189
      0.01211      3.87286      2.99073        -0.161552      0.093380     -0.203326
      6.72009      3.87984      2.97643         0.003096     -0.001403     -0.005098
      3.36004     -1.93992      2.97643         0.003921     -0.001570     -0.004637
      3.36004      1.93992      8.92930         0.001778     -0.001610      0.004005
      0.00000      7.75969      8.92930        -0.001181     -0.000545      0.004222
      6.72009     -3.87984      8.92930        -0.000443      0.002135      0.004230
 -----------------------------------------------------------------------------------
    total drift:                                0.000030      0.001096     -0.000655
```

## Frequencies at the wave vectors that the supercell holds, in THz

(0.333, 0.333, 0.000): 1.11 1.11 1.57 1.61 1.65 1.65 1.99 2.50 2.52 2.52 2.76 2.76 3.10 3.13 3.13 3.65 3.67 3.67 4.34 4.34 4.37 4.51 4.51 4.61 4.65 4.65 4.76 5.00 5.10 5.37 5.37 5.48 5.66 5.66 5.81 5.81 5.86 5.86 5.96 5.97 6.37 6.37 6.73 6.73 6.76 6.87 6.87 6.93 7.28 7.28 7.29 7.29 8.79 8.79 9.53 9.60 9.60 9.83 9.83 10.01

Further known sources of error: the phonons' missing dipole–dipole term.
